# Phonons of Sb in DFT: Tl4Bi3Sb13

Calculated with VASP (r²SCAN+rVV10) and phonopy.

## The displacements

| Run | Atom | Displacement (Å) | Energy above the undisplaced cell (meV) | Restoring force over displacement (eV/Å²) | Electronic steps |
| --- | --- | --- | --- | --- | --- |
| 1 | Sb 1 | 0.0086 −0.0099 0.0151 | 0.15 | 5.542 | 13 |
| 2 | Sb 1 | −0.0086 0.0099 −0.0151 | 2.05 | 5.491 | 14 |

## The run that the report quotes

```
DAV:   7    -0.709204582537E+03    0.67002E-04   -0.14212E-03 12280   0.112E+00    0.426E-02
DAV:   8    -0.709204646073E+03   -0.63536E-04   -0.45291E-04 10840   0.649E-01    0.465E-02
DAV:   9    -0.709204628785E+03    0.17288E-04   -0.94395E-05 12416   0.196E-01    0.172E-02
DAV:  10    -0.709204634356E+03   -0.55714E-05   -0.22385E-05  9600   0.127E-01    0.138E-02
DAV:  11    -0.709204635952E+03   -0.15964E-05   -0.78565E-06  7976   0.483E-02    0.905E-03
DAV:  12    -0.709204633947E+03    0.20058E-05   -0.43518E-07  4232   0.466E-02    0.439E-03
DAV:  13    -0.709204634172E+03   -0.22489E-06   -0.57951E-07  4216   0.247E-02
   1 F= -.70920463E+03 E0= -.70920263E+03  d E =-.401377E-02
```

```
  FREE ENERGIE OF THE ION-ELECTRON SYSTEM (eV)
  ---------------------------------------------------
  free  energy   TOTEN  =      -709.20463417 eV

  energy  without entropy=     -709.20062040  energy(sigma->0) =     -709.20262729
 POSITION                                       TOTAL-FORCE (eV/Angst)
 -----------------------------------------------------------------------------------
      2.17727      3.74636      8.39251        -0.047189      0.055290     -0.018535
      2.16868     -1.25209     16.00662         0.003205      0.002813      0.058302
     -2.16868     -1.25209     16.00662         0.001553     -0.004311      0.057320
      0.00000     -0.00000      8.37741        -0.000577     -0.003207      0.059707
     -4.33737     -0.00000      8.37741         0.001137     -0.002532      0.061685
      2.16868     -3.75627      8.37741        -0.000062     -0.006318      0.058800
     -0.00000      2.50418     16.00662         0.005016      0.001777      0.055977
      2.16868     -1.25209      4.56281         0.000168     -0.000516      0.063043
     -2.16868     -1.25209      4.56281         0.001733     -0.000444      0.063197
     -0.00000     -0.00000     19.82122         0.006927     -0.006925      0.064304
      2.16868      1.25209     12.19202         0.002951     -0.006561      0.068222
     -2.16868      1.25209     12.19202        -0.000191     -0.001707      0.063985
      0.00000      2.50418      4.56281         0.002023      0.001254      0.064065
     -0.00000     -2.50418     12.19202        -0.000062     -0.000669      0.063286
     -0.00000      0.00000      3.06640        -0.001447      0.001281     -0.060379
      2.16868      1.25209     18.32481        -0.001617     -0.000722     -0.062036
     -2.16869      1.25209     18.32481         0.000804      0.001511     -0.061341
     -0.00000      2.50418     10.69560        -0.002439      0.001120     -0.062543
     -0.00001     -2.50418     18.32481        -0.000810      0.002097     -0.061035
      2.16868     -1.25209     10.69560        -0.001989      0.000080     -0.063106
     -2.16869     -1.25209     10.69560         0.000523      0.002939     -0.063231
      2.16868      1.25209      6.88100         0.002386      0.000217     -0.050766
     -2.16869      1.25209      6.88100         0.000809      0.000887     -0.061152
     -2.16869     -3.75627     14.51020         0.001634     -0.000094     -0.061123
     -0.00000     -2.50418      6.88100        -0.002979      0.001993     -0.058826
     -2.16869      3.75627     14.51020        -0.013985     -0.014479     -0.040553
      4.33736      0.00000     14.51020         0.044136     -0.025668     -0.018106
     -0.00000      0.00000     14.51020        -0.001659      0.000892     -0.059162
 -----------------------------------------------------------------------------------
    total drift:                               -0.001810     -0.000685     -0.000020
```

## Frequencies at the wave vectors that the supercell holds, in THz

(0.143, 0.286, −0.357): 1.55 1.85 2.39 4.05 4.31 4.45

(0.000, 0.000, 0.500): 1.71 1.71 2.18 4.63 4.63 5.15

(−0.286, 0.429, −0.286): 1.82 1.93 2.39 4.07 4.24 4.68

Further known sources of error: the electrons' incomplete convergence.
